# Phonons of S3 in DFT: AgB3PbF12

Calculated with VASP (r²SCAN+rVV10) and phonopy.

## The displacements

| Run | Atom | Displacement (Å) | Energy above the undisplaced cell (meV) | Restoring force over displacement (eV/Å²) | Electronic steps |
| --- | --- | --- | --- | --- | --- |
| 1 | B 1 | 0.0059 −0.0102 −0.0162 | 9.95 | 35.492 | 11 |
| 2 | B 1 | −0.0100 −0.0173 0.0000 | 5.87 | 37.596 | 10 |
| 3 | F 13 | 0.0100 −0.0173 0.0000 | 3.88 | 5.836 | 11 |
| 4 | F 13 | −0.0100 −0.0173 0.0000 | 5.30 | 11.387 | 11 |
| 5 | F 13 | 0.0000 0.0000 −0.0200 | 6.73 | 20.510 | 11 |
| 6 | F 37 | 0.0059 −0.0102 −0.0162 | 4.05 | 5.961 | 11 |
| 7 | F 37 | −0.0100 −0.0173 0.0000 | 3.11 | 21.283 | 10 |
| 8 | F 49 | 0.0059 −0.0102 −0.0162 | 3.87 | 6.314 | 11 |
| 9 | F 49 | −0.0100 −0.0173 0.0000 | 1.69 | 19.946 | 10 |
| 10 | Ag 61 | 0.0059 −0.0102 −0.0162 | 3.61 | 4.398 | 11 |
| 11 | Pb 65 | 0.0059 −0.0102 −0.0162 | 3.90 | 5.801 | 11 |
| 12 | B 1 | −0.0059 0.0102 0.0162 | 9.74 | 35.560 | 11 |
| 13 | B 1 | 0.0100 0.0173 0.0000 | 5.18 | 35.346 | 10 |
| 14 | F 13 | −0.0100 0.0173 0.0000 | 3.94 | 5.911 | 11 |
| 15 | F 13 | 0.0100 0.0173 0.0000 | 4.70 | 11.246 | 11 |
| 16 | F 13 | 0.0000 0.0000 0.0200 | 7.24 | 22.114 | 11 |
| 17 | F 37 | −0.0059 0.0102 0.0162 | 3.85 | 6.090 | 11 |
| 18 | F 37 | 0.0100 0.0173 0.0000 | 1.55 | 19.597 | 10 |
| 19 | F 49 | −0.0059 0.0102 0.0162 | 4.16 | 6.407 | 11 |
| 20 | F 49 | 0.0100 0.0173 0.0000 | 3.21 | 22.114 | 10 |
| 21 | Pb 65 | −0.0059 0.0102 0.0162 | 3.89 | 5.794 | 11 |
| 22 | Ag 61 | −0.0059 0.0102 0.0162 | 3.61 | 4.399 | 11 |

## The run that the report quotes

```
DAV:   4    -0.711773793629E+03    0.31980E-02   -0.25005E-02  8736   0.891E-01    0.366E-01
DAV:   5    -0.711773309105E+03    0.48452E-03   -0.94528E-03  7960   0.476E-01    0.847E-02
DAV:   6    -0.711773311618E+03   -0.25128E-05   -0.58516E-04  8696   0.178E-01    0.516E-02
DAV:   7    -0.711773330838E+03   -0.19220E-04   -0.48848E-04  8872   0.126E-01    0.289E-02
DAV:   8    -0.711773339005E+03   -0.81673E-05   -0.96835E-05  7032   0.551E-02    0.132E-02
DAV:   9    -0.711773334498E+03    0.45073E-05   -0.26670E-05  7464   0.247E-02    0.533E-03
DAV:  10    -0.711773333928E+03    0.57002E-06   -0.28155E-06  3976   0.173E-02
   1 F= -.71177333E+03 E0= -.71177333E+03  d E =-.475634E-16
```

```
  FREE ENERGIE OF THE ION-ELECTRON SYSTEM (eV)
  ---------------------------------------------------
  free  energy   TOTEN  =      -711.77333393 eV

  energy  without entropy=     -711.77333393  energy(sigma->0) =     -711.77333393
 POSITION                                       TOTAL-FORCE (eV/Angst)
 -----------------------------------------------------------------------------------
     -2.27993    -10.06282     -4.64687         0.353529      0.675493      0.000000
     -2.26993    -10.04550    -10.84270         0.003719      0.013391      0.000000
     -0.86815     -3.05693     -1.54896        -0.000115      0.009615      0.012545
     -0.86815     -3.05693     -7.74478        -0.000115      0.009615     -0.012545
      2.26993     -5.48489     -1.54896         0.004736     -0.012181      0.013829
      2.26993     -5.48489     -7.74478         0.004736     -0.012181     -0.013829
      0.86815    -12.47346     -4.64687        -0.009340     -0.008621     -0.000000
      0.86815    -12.47346    -10.84270        -0.012258     -0.004029     -0.000000
      1.40178     -8.54182     -4.64687        -0.005196     -0.014110      0.000000
      1.40178     -8.54182    -10.84270         0.008630     -0.009335      0.000000
     -1.40178     -6.98857     -1.54896        -0.009613     -0.005526      0.000344
     -1.40178     -6.98857     -7.74478        -0.009613     -0.005526     -0.000344
     -1.58623     -9.64429     -5.79437        -0.083153     -0.107815      0.087600
     -1.58623     -9.64429    -11.99019         0.014229      0.007778     -0.006589
     -0.17884     -3.44843     -0.40146         0.015609     -0.010681      0.004564
     -0.17884     -3.44843     -6.59728         0.022513     -0.014198      0.018140
      0.17884    -12.08196     -5.79437        -0.017635      0.007986     -0.004641
      0.17884    -12.08196    -11.99019        -0.014678      0.008606     -0.005848
      1.58623     -5.88610     -0.40146        -0.014931     -0.007620      0.004245
      1.58623     -5.88610     -6.59728        -0.017751     -0.005097      0.016212
     -1.40739     -6.19586     -0.40146         0.001246      0.020686      0.008377
     -1.40739     -6.19586     -6.59728         0.003946      0.025791      0.015054
      1.40739     -9.33453     -5.79437         0.003385     -0.017341     -0.007481
      1.40739     -9.33453    -11.99019         0.000435     -0.017035     -0.005964
     -0.17884     -3.44843     -2.69645         0.022513     -0.014198     -0.018140
     -0.17884     -3.44843     -8.89228         0.015609     -0.010681     -0.004564
      0.17884    -12.08196     -3.49937        -0.017635      0.007986      0.004641
      0.17884    -12.08196     -9.69520        -0.014678      0.008606      0.005848
      1.58623     -5.88610     -2.69645        -0.017751     -0.005097     -0.016212
      1.58623     -5.88610     -8.89228        -0.014931     -0.007620     -0.004245
     -1.40739     -6.19586     -2.69645         0.003946      0.025791     -0.015054
     -1.40739     -6.19586     -8.89228         0.001246      0.020686     -0.008377
      1.40739     -9.33453     -3.49937         0.003385     -0.017341      0.007481
      1.40739     -9.33453     -9.69520         0.000435     -0.017035      0.005964
     -1.58623     -9.64429     -3.49937        -0.083153     -0.107815     -0.087600
     -1.58623     -9.64429     -9.69520         0.014229      0.007778      0.006589
     -2.32578     -4.17545     -4.64687         0.032362      0.024016     -0.000000
     -2.32578     -4.17545    -10.84270         0.027239      0.025568      0.000000
      2.32578    -11.35494     -1.54896        -0.017906     -0.026341     -0.002114
      2.32578    -11.35494     -7.74478        -0.017906     -0.026341      0.002114
     -2.03008    -11.86710     -1.54896        -0.012924      0.031074     -0.003882
     -2.03008    -11.86710     -7.74478        -0.012924      0.031074      0.003882
     -0.29570     -7.83874     -1.54896         0.032840     -0.005649      0.001191
     -0.29570     -7.83874     -7.74478         0.032840     -0.005649     -0.001191
      0.29570     -7.69165     -4.64687        -0.029595      0.021597      0.000000
      0.29570     -7.69165    -10.84270        -0.033319      0.010433      0.000000
      2.03008     -3.66329     -4.64687        -0.044660     -0.376210     -0.000000
      2.03008     -3.66329    -10.84270         0.008549     -0.036199      0.000000
     -2.58548     -7.77985     -1.54896        -0.023824     -0.021067      0.001361
     -2.58548     -7.77985     -7.74478        -0.023824     -0.021067     -0.001361
      3.52167     -9.40138     -1.54896        -0.009312      0.029759     -0.001718
      3.52167     -9.40138     -7.74478        -0.009312      0.029759      0.001718
      0.93619     -1.65083     -4.64687        -0.082568     -0.064216      0.000000
      0.93619     -1.65083    -10.84270        -0.034818      0.007756     -0.000000
     -0.93619    -13.87956     -1.54896         0.030572     -0.006216     -0.001727
     -0.93619    -13.87956     -7.74478         0.030572     -0.006216      0.001727
     -3.52167     -6.12901     -4.64687         0.010110     -0.029904     -0.000000
     -3.52167     -6.12901    -10.84270         0.010839     -0.033666      0.000000
      2.58548     -7.75054     -4.64687         0.027831      0.028780      0.000000
      2.58548     -7.75054    -10.84270         0.023910      0.026102      0.000000
      0.00000      0.00000     -3.09791         0.004759     -0.000979      0.000967
      0.00000      0.00000     -9.29374         0.001352     -0.000160     -0.000475
      0.00000      0.00000      0.00000         0.001352     -0.000160      0.000475
      0.00000      0.00000     -6.19583         0.004759     -0.000979     -0.000967
      0.00000     -5.17680     -4.64687        -0.051542     -0.050373      0.000000
      0.00000     -5.17680    -10.84270        -0.001843     -0.001380      0.000000
      0.00000    -10.35359     -1.54896        -0.014570      0.014066     -0.017756
      0.00000    -10.35359     -7.74478        -0.014570      0.014066      0.017756
 -----------------------------------------------------------------------------------
    total drift:                               -0.000277      0.000181      0.000000
```

## Frequencies at the wave vectors that the supercell holds, in THz

(0.500, 0.000, 0.000): 0.71 0.71 0.71 0.71 1.24 1.24 1.54 1.54 1.54 1.54 1.89 1.89 1.89 1.89 2.03 2.03 2.54 2.54 2.74 2.74 2.74 2.74 2.81 2.81 2.81 2.81 3.20 3.20 3.51 3.51 3.51 3.51 3.59 3.59 4.14 4.14 4.21 4.21 4.21 4.21 4.78 4.78 4.78 4.78 5.32 5.32 5.59 5.59 10.42 10.42 10.42 10.42 10.45 10.45 10.75 10.75 10.75 10.75 10.82 10.82 15.34 15.34 15.34 15.34 15.45 15.45 15.48 15.48 15.48 15.48 15.60 15.60 15.61 15.61 15.61 15.61 15.85 15.85 23.12 23.12 23.12 23.12 23.23 23.23 28.34 28.34 28.34 28.34 30.10 30.10 30.93 30.93 30.93 30.93 30.95 30.95 32.01 32.01 32.01 32.01 34.73 34.73

Further known sources of error: the phonons' missing dipole–dipole term.
